# A search for the first reaction for F1-1: ErCrInO5

Its self-consistent runs, the preliminary ones and those for corrections included. Energies and band edges depend on the cutoff and k-points, and different programs and functionals share no zero
| Program | Functional | Cutoff (eV) | Cell | Å³/atom | k-points | Energy (eV) | Pressure (GPa) | Largest force (eV/Å) |
| --- | --- | --- | --- | --- | --- | --- | --- | --- |
| VASP | r2scan+rvv10 (spin) | 500 | In16O24 | 13.093 | 4 | −570.43758 |  | 0.0326 |
| VASP | r2scan+rvv10 | 600 | In16O24 | 13.003 | 3 | −570.41631 | 0.024 | 0.0049 |
| VASP | r2scan+rvv10 | 600 | In16O24 | 13.003 | 8 | −570.43170 | 0.063 | 0.0039 |
| VASP | r2scan+rvv10 (spin, 4f in the core) | 500 | Er4Cr4O14 | 10.972 | 4 | −348.69505 |  | 0.2325 |
| VASP | r2scan+rvv10 (spin, 4f in the core) | 600 | Er4Cr4O14 | 10.832 | 4 | −348.82503 | 0.061 | 0.0129 |
| VASP | r2scan+rvv10 (4f in the core) | 500 | Er4Cr4O14 | 10.832 | 8 | −343.47615 |  | 0.4361 |
| VASP | r2scan+rvv10 (spin, 4f in the core) | 500 | Er4Cr4O14 | 10.832 | 8 | −348.72397 |  | 0.0287 |
| VASP | r2scan+rvv10 (spin, 4f in the core) | 500 | Er4Cr4O14 | 10.832 | 13 | −348.20006 |  | 0.1781 |
| VASP | r2scan+rvv10 (spin, 4f in the core) | 500 | Er4Cr4O14 | 12.361 | 8 | −346.14394 |  | 0.2196 |
| VASP | r2scan+rvv10 (spin, 4f in the core) | 500 | Er4Cr4O14 | 12.361 | 13 | −345.67399 |  | 0.4276 |
| VASP | r2scan+rvv10 (spin, 4f in the core) | 600 | Er4Cr4O14 | 10.832 | 16 | −348.80153 | 0.138 | 0.0187 |
| VASP | r2scan+rvv10 (spin) | 500 | Cr2O6 | 15.388 | 14 | −80.70137 |  | 0.6611 |
| VASP | r2scan+rvv10 | 600 | Cr2O6 | 13.748 | 12 | −80.84546 | 0.019 | 0.0113 |
| VASP | r2scan+rvv10 | 600 | Cr2O6 | 13.753 | 12 | −80.84601 | −0.020 | 0.0029 |
| VASP | r2scan+rvv10 | 600 | Cr2O6 | 13.753 | 40 | −80.84597 | −0.073 | 0.0024 |
| VASP | r2scan+rvv10 (spin) | 500 | Cr2O6 | 15.388 | 32 | −80.69974 |  | 0.6606 |
| VASP | r2scan+rvv10 (spin) | 500 | Cr2O6 | 15.388 | 32 | −80.69974 |  | 0.6578 |
| VASP | r2scan+rvv10 | 500 | Cr2O6 | 13.753 | 14 | −80.79511 |  | 0.0244 |
| VASP | r2scan+rvv10 (spin) | 500 | Cr4O12 | 15.388 | 22 | −161.42818 |  | 0.6687 |
| VASP | r2scan+rvv10 (spin) | 500 | Cr2O6 | 14.387 | 14 | −80.76745 |  | 0.6051 |
| VASP | r2scan+rvv10 | 600 | Cr2O6 | 13.763 | 12 | −80.84547 | −0.001 | 0.0132 |
| VASP | r2scan+rvv10 | 600 | Cr2O6 | 13.763 | 40 | −80.84563 | −0.022 | 0.0139 |
| VASP | r2scan+rvv10 (spin) | 500 | Cr6O16 | 14.453 | 9 | −230.74100 |  | 0.7448 |
| VASP | r2scan+rvv10 (spin) | 600 | Cr6O16 | 13.228 | 9 | −231.09782 | 0.081 | 0.0266 |
| VASP | r2scan+rvv10 (spin) | 600 | Cr6O16 | 13.187 | 10 | −231.10018 | 0.009 | 0.0069 |
| VASP | r2scan+rvv10 (spin) | 600 | Cr6O16 | 13.187 | 30 | −231.10234 | −0.006 | 0.0083 |
| VASP | r2scan+rvv10 | 500 | Cr6O16 | 13.187 | 12 | −229.00372 |  | 1.1956 |
| VASP | r2scan+rvv10 (spin) | 500 | Cr6O16 | 13.187 | 12 | −230.97062 |  | 0.0327 |
| VASP | r2scan+rvv10 (spin) | 500 | Cr6O16 | 13.187 | 12 | −230.94182 |  | 0.1126 |
| VASP | r2scan+rvv10 (spin) | 500 | Cr6O16 | 13.187 | 12 | −230.83555 |  | 0.5306 |
| VASP | r2scan+rvv10 (spin) | 500 | Cr6O16 | 13.187 | 12 | −230.97063 |  | 0.0336 |
| VASP | r2scan+rvv10 (spin) | 500 | Cr6O16 | 15.049 | 16 | −228.45039 |  | 3.4459 |
| VASP | r2scan+rvv10 (spin) | 500 | Cr6O16 | 15.049 | 16 | −228.41594 |  | 3.4626 |
| VASP | r2scan+rvv10 (spin) | 500 | Cr6O16 | 15.049 | 16 | −228.36674 |  | 3.4464 |
| VASP | r2scan+rvv10 (spin) | 500 | Cr6O16 | 15.049 | 16 | −228.45039 |  | 3.4474 |
| VASP | r2scan+rvv10 (spin) | 600 | Cr6O16 | 13.214 | 10 | −231.07316 | 0.019 | 0.0059 |
| VASP | r2scan+rvv10 (spin) | 600 | Cr6O16 | 13.214 | 20 | −231.07460 | −0.033 | 0.0044 |
| VASP | r2scan+rvv10 (spin) | 500 | Cr2O4 | 9.446 | 15 | −69.44684 |  | 0.5802 |
| VASP | r2scan+rvv10 (spin) | 600 | Cr2O4 | 9.347 | 24 | −69.55404 | 0.159 | 0.0104 |
| VASP | r2scan+rvv10 | 500 | Cr2O4 | 9.347 | 36 | −67.06452 |  | 0.4744 |
| VASP | r2scan+rvv10 (spin) | 500 | Cr2O4 | 9.347 | 36 | −69.50842 |  | 0.0402 |
| VASP | r2scan+rvv10 (spin) | 500 | Cr2O4 | 9.347 | 36 | −69.07031 |  | 0.0188 |
| VASP | r2scan+rvv10 (spin) | 500 | Cr4O8 | 9.347 | 27 | −138.33828 |  | 0.5509 |
| VASP | r2scan+rvv10 (spin) | 500 | Cr2O4 | 9.347 | 36 | −69.50250 |  | 0.0164 |
| VASP | r2scan+rvv10 (spin) | 500 | Cr4O8 | 9.347 | 28 | −138.38355 |  | 0.1851 |
| VASP | r2scan+rvv10 (spin) | 500 | Cr4O8 | 9.347 | 20 | −138.32255 |  | 0.5490 |
| VASP | r2scan+rvv10 (spin) | 500 | Cr2O4 | 10.667 | 33 | −68.79815 |  | 0.2759 |
| VASP | r2scan+rvv10 (spin) | 500 | Cr2O4 | 10.667 | 33 | −68.33418 |  | 0.6253 |
| VASP | r2scan+rvv10 (spin) | 500 | Cr4O8 | 10.667 | 18 | −136.88035 |  | 0.5672 |
| VASP | r2scan+rvv10 (spin) | 600 | Cr4O8 | 9.328 | 15 | −138.52764 | 0.010 | 0.0084 |
| VASP | r2scan+rvv10 (spin) | 600 | Cr2O4 | 9.347 | 90 | −69.55144 | 0.164 | 0.0389 |
| VASP | r2scan+rvv10 (spin) | 600 | Cr4O8 | 9.328 | 50 | −138.52606 | 0.024 | 0.0125 |
| VASP | r2scan+rvv10 (spin) | 500 | Cr2O4 | 9.441 | 15 | −69.49959 |  | 0.0066 |
| VASP | r2scan+rvv10 (spin) | 600 | Cr2O4 | 9.351 | 24 | −69.55397 | 0.070 | 0.0089 |
| VASP | r2scan+rvv10 | 500 | Cr2O4 | 9.351 | 36 | −67.06224 |  | 0.4784 |
| VASP | r2scan+rvv10 (spin) | 500 | Cr2O4 | 9.351 | 36 | −69.50834 |  | 0.0333 |
| VASP | r2scan+rvv10 (spin) | 500 | Cr2O4 | 9.351 | 36 | −69.07006 |  | 0.0233 |
| VASP | r2scan+rvv10 (spin) | 500 | Cr4O8 | 9.351 | 18 | −138.33702 |  | 0.5544 |
| VASP | r2scan+rvv10 (spin) | 500 | Cr2O4 | 9.351 | 36 | −69.50260 |  | 0.0087 |
| VASP | r2scan+rvv10 (spin) | 500 | Cr4O8 | 9.351 | 28 | −138.38333 |  | 0.1787 |
| VASP | r2scan+rvv10 (spin) | 500 | Cr4O8 | 9.351 | 20 | −138.32241 |  | 0.5362 |
| VASP | r2scan+rvv10 (spin) | 500 | Cr2O4 | 10.671 | 33 | −68.79477 |  | 0.2730 |
| VASP | r2scan+rvv10 (spin) | 500 | Cr2O4 | 10.671 | 33 | −68.33126 |  | 0.6328 |
| VASP | r2scan+rvv10 (spin) | 500 | Cr4O8 | 10.671 | 18 | −136.87305 |  | 0.5643 |
| VASP | r2scan+rvv10 (spin) | 600 | Cr2O4 | 9.351 | 90 | −69.55148 | 0.059 | 0.0321 |
| VASP | r2scan+rvv10 (spin) | 500 | Cr2O4 | 9.461 | 24 | −69.47463 |  | 0.1283 |
| VASP | r2scan+rvv10 (spin) | 600 | Cr2O4 | 9.354 | 35 | −69.55399 | −0.038 | 0.0063 |
| VASP | r2scan+rvv10 | 500 | Cr2O4 | 9.354 | 54 | −67.06571 |  | 0.4992 |
| VASP | r2scan+rvv10 (spin) | 500 | Cr2O4 | 9.354 | 54 | −69.51106 |  | 0.0340 |
| VASP | r2scan+rvv10 (spin) | 500 | Cr2O4 | 9.354 | 54 | −69.06635 |  | 0.0327 |
| VASP | r2scan+rvv10 (spin) | 500 | Cr4O8 | 9.354 | 27 | −138.34040 |  | 0.5396 |
| VASP | r2scan+rvv10 (spin) | 500 | Cr2O4 | 9.354 | 54 | −69.50243 |  | 0.0241 |
| VASP | r2scan+rvv10 (spin) | 500 | Cr4O8 | 9.354 | 35 | −138.38246 |  | 0.1920 |
| VASP | r2scan+rvv10 (spin) | 500 | Cr2O4 | 9.354 | 56 | −69.50778 |  | 0.0486 |
| VASP | r2scan+rvv10 (spin) | 500 | Cr4O8 | 9.354 | 30 | −138.32632 |  | 0.5345 |
| VASP | r2scan+rvv10 (spin) | 500 | Cr2O4 | 10.674 | 48 | −68.79099 |  | 0.2786 |
| VASP | r2scan+rvv10 (spin) | 500 | Cr2O4 | 10.674 | 48 | −68.32617 |  | 0.6132 |
| VASP | r2scan+rvv10 (spin) | 500 | Cr4O8 | 10.674 | 26 | −136.86801 |  | 0.5655 |
| VASP | r2scan+rvv10 (spin) | 600 | Cr4O8 | 9.326 | 20 | −138.52358 | 0.124 | 0.0119 |
| VASP | r2scan+rvv10 (spin) | 600 | Cr2O4 | 9.354 | 144 | −69.55137 | −0.035 | 0.0465 |
| VASP | r2scan+rvv10 (spin) | 600 | Cr4O8 | 9.326 | 80 | −138.52582 | 0.091 | 0.0137 |
